# Thermodynamic integration for F1-1: Mg5Sn4O2F14

Its self-consistent runs, the preliminary ones and those for corrections included. Energies and band edges depend on the cutoff and k-points, and different programs and functionals share no zero
| Program | Functional | Cutoff (eV) | Cell | Å³/atom | k-points | Energy (eV) | Pressure (GPa) | Largest force (eV/Å) |
| --- | --- | --- | --- | --- | --- | --- | --- | --- |
| VASP | r2scan+rvv10 | 600 | Mg10Sn8O4F28 | 13.688 | 10 | −490.65850 | 0.019 | 0.0485 |
| VASP | r2scan+rvv10 | 600 | Mg20Sn16O8F56 | 16.790 | 3 | −945.51690 | −1.625 | 4.2341 |
| VASP | r2scan+rvv10 | 600 | Mg20Sn16O8F56 | 15.337 | 3 | −949.24668 | −0.406 | 6.8750 |
| VASP | r2scan+rvv10 | 600 | Mg20Sn16O8F56 | 18.396 | 3 | −927.61661 | −2.501 | 5.4602 |
| VASP | r2scan+rvv10 | 600 | Mg20Sn16O8F56 | 13.864 | 3 | −976.82587 | −0.174 | 2.0095 |
| VASP | r2scan+rvv10 | 600 | Mg20Sn16O8F56 | 21.434 | 3 | −923.65889 | −1.610 | 6.6839 |
| VASP | r2scan+rvv10 | 600 | Mg20Sn16O8F56 | 18.907 | 3 | −933.27476 | −2.431 | 4.0436 |
| VASP | r2scan+rvv10 | 600 | Mg20Sn16O8F56 | 14.396 | 3 | −962.31288 | 0.657 | 5.0169 |
| VASP | r2scan+rvv10 | 600 | Mg20Sn16O8F56 | 14.071 | 3 | −969.57355 | −0.882 | 2.4503 |
| VASP | r2scan+rvv10 | 600 | Mg20Sn16O8F56 | 19.481 | 3 | −932.44984 | −1.213 | 5.9039 |
| VASP | r2scan+rvv10 | 600 | Mg20Sn16O8F56 | 14.902 | 3 | −968.68765 | −3.085 | 3.0424 |
| VASP | r2scan+rvv10 | 600 | Mg20Sn16O8F56 | 14.103 | 3 | −976.23242 | −0.896 | 2.2667 |
| VASP | r2scan+rvv10 | 600 | Mg20Sn16O8F56 | 13.959 | 3 | −971.17820 | 0.273 | 3.1421 |
| VASP | r2scan+rvv10 | 600 | Mg20Sn16O8F56 | 18.199 | 3 | −922.65599 | −2.300 | 8.2731 |
